# A search for hops corrected by DFT for F2-1: SrMnAg2I8

Its self-consistent runs
| Program | Functional | Cutoff (eV) | Cell | Å³/atom | k-points | Energy (eV) | Pressure (GPa) | Largest force (eV/Å) |
| --- | --- | --- | --- | --- | --- | --- | --- | --- |
| VASP | r2scan+rvv10 (spin, charge +1) | 600 | Ag13Sr6Mn6I48 | 35.475 | 1 | −1683.58828 | −0.612 | 0.4729 |
| VASP | r2scan+rvv10 (spin, charge +1) | 600 | Ag13Sr6Mn6I48 | 35.475 | 1 | −1683.70431 | −0.539 | 0.2816 |
| VASP | r2scan+rvv10 (spin, charge +1) | 600 | Ag13Sr6Mn6I48 | 35.475 | 1 | −1683.72676 | −0.549 | 0.1661 |
| VASP | r2scan+rvv10 (spin, charge +1) | 600 | Ag13Sr6Mn6I48 | 35.475 | 1 | −1683.64808 | −0.603 | 0.4514 |
| VASP | r2scan+rvv10 (spin, charge +1) | 600 | Ag13Sr6Mn6I48 | 35.475 | 1 | −1683.73396 | −0.471 | 0.3020 |
| VASP | r2scan+rvv10 (spin, charge +1) | 600 | Ag13Sr6Mn6I48 | 35.475 | 1 | −1683.77753 | −0.528 | 0.0956 |
| VASP | r2scan+rvv10 (spin, charge +1) | 600 | Ag13Sr6Mn6I48 | 35.475 | 1 | −1683.68941 | −0.625 | 0.3952 |
| VASP | r2scan+rvv10 (spin, charge +1) | 600 | Ag13Sr6Mn6I48 | 35.475 | 1 | −1683.75773 | −0.511 | 0.3649 |
| VASP | r2scan+rvv10 (spin, charge +1) | 600 | Ag13Sr6Mn6I48 | 35.475 | 1 | −1683.79268 | −0.558 | 0.1324 |
| VASP | r2scan+rvv10 (spin, charge +1) | 600 | Ag13Sr6Mn6I48 | 35.475 | 1 | −1683.70129 | −0.344 | 0.3262 |
| VASP | r2scan+rvv10 (spin, charge +1) | 600 | Ag13Sr6Mn6I48 | 35.475 | 1 | −1683.77059 | −0.371 | 0.0766 |
| VASP | r2scan+rvv10 (spin, charge +1) | 600 | Ag13Sr6Mn6I48 | 35.475 | 1 | −1683.57509 | −0.338 | 0.3428 |
| VASP | r2scan+rvv10 (spin, charge +1) | 600 | Ag13Sr6Mn6I48 | 35.475 | 1 | −1683.64746 | −0.331 | 0.4058 |
| VASP | r2scan+rvv10 (spin, charge +1) | 600 | Ag13Sr6Mn6I48 | 35.475 | 1 | −1683.67992 | −0.372 | 0.1426 |
